# Excerpts of the magnetic runs: ZnFeNiI6 (part 3 of 4)

These runs are our DFT code's, and start from VASP's structure. Unless another functional is named they are based on r²SCAN, with a Hubbard U where the polymorph has one.

The nominal charges in ZnFeNiI6 are Zn +2, Fe +2, Ni +2 and I -1.

The routes to the ground state at that U, polymorph S190. Each is named for its start, which the run is free to leave. The fillings tried have the nominal charge's count of electrons, or one within an electron of it. Where none of them beat the state that the search began with, an element's lowest filling is that state's
route                          E (eV)         gap (eV)  moments (μB)
lowest of all                  -235309.52003  1.973     Fe -3.65,-3.65,-3.65,-3.65 Ni +1.59,+1.59,+1.59,+1.59 I |m| 0.00 to 0.13
each element's lowest filling  -235309.51065  1.953     Fe +3.65,+3.65,+3.65,+3.65 Ni +1.59,+1.59,+1.59,+1.59 I |m| 0.00 to 0.13
Our code's search              -235309.52003  1.973     Fe -3.65,-3.65,-3.65,-3.65 Ni +1.59,+1.59,+1.59,+1.59 I |m| 0.00 to 0.13
U-ramping                      -235309.507    1.949     Fe +3.66,+3.65,+3.66,+3.65 Ni +1.59,+1.59,+1.59,+1.59 I |m| 0.00 to 0.13

The state that goes on, after relaxation of the cell and atoms in r²SCAN+U+D4, polymorph S190
state      atoms  volume (Å³ an atom)  space group  E (eV)         gap (eV)  moments (μB)
filling 1  36     34.874               P1           -235314.40703  1.903     Fe +3.67,+3.67,+3.67,+3.67 Ni +1.62,+1.61,+1.62,+1.61 I |m| 0.00 to 0.13

The primitive cell to which the supercells and wavevectors below refer, and its spins, polymorph S190
a =   4.1047  -0.0013  -0.0010  (Å; length 4.105)
b =   0.0034   6.9383  -0.0107  (Å; length 6.938)
c =   0.0044   1.3745  44.0805  (Å; length 44.102)
element  fractional position   moment (μB)
Fe       0.0213 0.2202 0.1261  +3.67
Fe       0.5219 0.7200 0.1263  +3.67
Fe       0.5146 0.2086 0.6188  +3.67
Fe       0.0145 0.7084 0.6190  +3.67
Ni       0.0199 0.5347 0.2806  +1.62
Ni       0.5194 0.0351 0.2803  +1.61
Ni       0.5144 0.5209 0.7732  +1.62
Ni       0.0148 0.0212 0.7729  +1.61

Collinear spin orders in r²SCAN+U, polymorph S190: the lowest 14 of 32, each against parallel spins in its own supercell (rows of the matrix on the primitive cell)
supercell    spins             above parallel (meV a primitive cell)  gap (eV)
100/011/002  uuduuudddduduudd  -8.430                                 1.95
100/010/001  uuuudddd          -6.793                                 1.94
100/011/002  ddudduuuuuduuddd  -3.457                                 2.05
100/020/001  duududduudduduud  -1.891                                 2.05
100/020/001  uddudduuduuduudd  -0.121                                 2.04
100/011/002  dduduuuduudddddu  0.294                                  2.05
101/010/002  dduudduuuudddduu  0.823                                  1.92
100/011/002  dduddduuuudduudd  0.968                                  2.05
100/020/001  uudududuudddudud  4.398                                  2.05
100/020/001  uddduududuuududd  7.018                                  1.95
100/010/001  ududuuuu          9.860                                  1.95
101/011/002  dddduuuuuuuuuuuu  11.779                                 1.99
100/011/002  duudduuuduududdd  16.583                                 2.05
100/010/001  uuuuuddd          21.260                                 1.93

The order that is called the lowest from here on, polymorph S190
uuduuudddduduudd in 100/011/002
By total energy a primitive cell, a run in another supercell lies below it, because the two supercells' parallel starts differ by more than its lead over that run. That can come from their k-meshes, or from a parallel start trapped in a higher state, which would flatter its supercell's orders, so this order may not be the lowest.

Heisenberg fit, E = −Σ J s·s′ over pairs of unit spins within 13.5 Å, polymorph S190: 32 orders, rms energy 38.506 meV, rms miss of an order that is left out 0.443 meV
pair   distance (Å)  pairs a cell  J (meV)         error (meV)
Fe–Fe  4.03–4.10     12            1.042           0.147
Fe–Fe  6.94–7.07     12            -0.156          0.286
Fe–Fe  8.06–8.21     12            -0.701          0.012
Fe–Fe  10.61–10.75   16            not determined
Fe–Fe  10.83–10.83   8             not determined
Fe–Fe  12.09–12.09   8             not determined
Fe–Fe  12.31–12.31   4             not determined
Fe–Ni  7.18–7.22     12            0.052           0.023
Fe–Ni  8.17–8.30     12            0.009           0.013
Fe–Ni  9.14–9.25     24            not determined
Fe–Ni  10.71–10.89   16            0.044           0.011
Fe–Ni  10.91–10.93   8             -0.017          0.077
Fe–Ni  11.52–11.60   12            0.002           0.011
Fe–Ni  12.18–12.37   24            not determined
Fe–Ni  13.35–13.37   4             not determined
Ni–Ni  4.03–4.10     12            3.156           0.147
Ni–Ni  6.94–7.07     12            0.086           0.286
Ni–Ni  8.06–8.21     12            -1.243          0.012
Ni–Ni  10.60–10.75   16            not determined
Ni–Ni  10.83–10.83   8             not determined
Ni–Ni  12.09–12.10   8             not determined
Ni–Ni  12.31–12.31   4             not determined




Classical Monte Carlo on the fitted couplings, without anisotropy, polymorph S190. Those that aren't determined keep the damped fit's own values. The order parameter m is the root of the spins' share in their strongest wavevector, and the other columns are the largest cell's. χ is from the net moment's mean square with nothing subtracted, so in a cell with a net moment it grows with the cell
T (K)  m, 960 spins  m, 1792 spins  m, 3840 spins  C (k_B a spin)  χ (μB/T a spin)  net moment / saturation  wavevector
2      0.485         0.495          0.491          1.00            0.101            0.005                    0.25 0 0
2.79   0.487         0.472          0.476          1.09            0.0901           0.006                    0.25 0 0
3.7    0.448         0.454          0.460          1.08            0.0928           0.007                    0.25 0 0
4.91   0.454         0.376          0.440          1.25            0.0986           0.008                    0.25 0 0
6.07   0.424         0.327          0.376          1.42            0.111            0.010                    0.25 0 0
8.05   0.330         0.302          0.186          1.25            0.136            0.012                    0 0.25 0.5
10     0.293         0.213          0.163          0.84            0.126            0.013                    0 0.25 0.5
13.2   0.259         0.196          0.138          0.81            0.122            0.015                    0.05 0.25 0

Peaks in that Monte Carlo, polymorph S190
spins  peak of m's variance (K)  maximum of smoothed C (K)  its height (k_B a spin)
960    7.95                      4.57                       1.39
1792   5.88                      5.27                       1.40
3840   5.31                      6.51                       1.56
peak of m's variance for 8 sets of couplings drawn from the fit's errors, each cooled through half as many temperatures, 960 spins (K): 6.84, 9.23, 7.37, 6.55, 5.16, 7.53, 5.13, 3.79
their standard deviation (K): 1.71
m at the lowest temperature (2 K), from the smallest cell to the largest: 0.485, 0.495, 0.491
the largest cell's strongest wavevector at the 15 temperatures below the peak: 0.25 0 0 at 12; 0.25 0 0.5 at 3
its highest m there: 0.519, too low to establish an order with one wavevector

The lowest order after its own relaxation in r²SCAN+U+D4, polymorph S190. A supercell has its own k-mesh, so this energy doesn't compare with the primitive cell's
state         atoms  volume (Å³ an atom)  space group  E (eV)         gap (eV)  moments (μB)
lowest order  72     34.874               P1           -470628.83746  1.927     Fe +3.66,+3.66,-3.66,+3.66,-3.66,-3.66,+3.66,-3.66 Ni +1.62,+1.61,-1.62,-1.61,+1.62,+1.61,-1.62,-1.61 I |m| 0.00 to 0.13



Our DFT code, the lowest of the runs with spin–orbit coupling, polymorph S190. Fully relativistic potentials give this energy a zero of its own.
  R²SCAN+U gives a shell that isn't half full too little orbital moment, in an f shell by several times, so its orbital and total
  moments here are unreliable
Magnetization: |M| = 0.0000 μB,  M = (-0.0000, +0.0000, -0.0000) μB
E sigma→0 (E₀):  -470002.794844 eV
--- Hubbard shell moments (per corrected site; Tr N in electrons; μ in μ_B) ---
  shell 0 (Fe): Tr N=6.3035  μ_S=(+3.6794, -0.0000, +0.0000)  μ_L=(+0.0731, -0.0001, +0.0000)  μ=(+3.7525, -0.0001, +0.0000)
  shell 1 (Fe): Tr N=6.3042  μ_S=(+3.6786, +0.0000, -0.0000)  μ_L=(+0.0732, +0.0003, -0.0000)  μ=(+3.7518, +0.0003, -0.0000)
  shell 2 (Fe): Tr N=6.3035  μ_S=(-3.6793, -0.0000, +0.0000)  μ_L=(-0.0732, -0.0000, +0.0000)  μ=(-3.7525, -0.0000, +0.0000)
  shell 3 (Fe): Tr N=6.3050  μ_S=(+3.6777, -0.0000, +0.0000)  μ_L=(+0.0734, -0.0001, +0.0000)  μ=(+3.7511, -0.0001, +0.0000)
  shell 4 (Ni): Tr N=8.3978  μ_S=(+1.5845, -0.0000, +0.0000)  μ_L=(+0.0715, -0.0000, +0.0000)  μ=(+1.6560, -0.0000, +0.0000)
  (the other shells' lines are left out)

Our DFT code, high-frequency dielectric tensor by linear response in HSE06, polymorph S190, and the hybrid's share of exact exchange
  4.593   -0.001   -0.000
 -0.001    4.674    0.007
 -0.000    0.007    3.725
3 / trace = 3 / 12.991 = 0.231
Our DFT code warned that the k-mesh looks too coarse for this response.

On the structure relaxed in r2SCAN+EpsX+D4, polymorph S190 (72 atoms, Pm, 34.431 Å³ an atom). The gaps are between the points of a coarse k-mesh, and so are upper limits
method and order                E (eV)         gap (eV)  net moment (μB)  moments (μB)
r2SCAN+EpsX+D4, lowest order    -470617.62461  3.733     0.0              Fe +3.67,+3.66,-3.67,+3.66,-3.67,-3.66,+3.67,-3.66 Ni +1.63,+1.63,-1.63,-1.63,+1.63,+1.63,-1.63,-1.63 I |m| 0.00 to 0.13
r2SCAN+EpsX+D4, parallel spins  -470617.5956   3.577     48.0             Fe +3.67,+3.67,+3.67,+3.67,+3.67,+3.67,+3.67,+3.67 Ni +1.63,+1.63,+1.63,+1.63,+1.63,+1.63,+1.63,+1.63 I |m| 0.00 to 0.13
HSE06+D4, lowest order          -469994.75615  2.57      0.0              Fe +3.63,+3.63,-3.63,+3.62,-3.63,-3.62,+3.63,-3.63 Ni +1.56,+1.56,-1.56,-1.56,+1.56,+1.56,-1.56,-1.56 I |m| 0.00 to 0.15

The lowest order's own cell after that relaxation, and its moments over 0.3 μB, polymorph S190
a =  -4.1156   0.0016   0.0007  (Å; length 4.116)
b =   0.0056  13.7702  -0.0142  (Å; length 13.770)
c =  -0.0042   5.4989 -43.7490  (Å; length 44.093)
element  fractional position   moment (μB)
Fe       0.9805 0.1729 0.8740  +3.67
Fe       0.4802 0.4228 0.8739  +3.66
Fe       0.4841 0.4136 0.3812  -3.67
Fe       0.9841 0.6631 0.3810  +3.66
Ni       0.9803 0.4079 0.7194  +1.63
Ni       0.4805 0.1580 0.7197  +1.63
Ni       0.4843 0.6478 0.2267  -1.63
Ni       0.9842 0.3979 0.2269  -1.63
Fe       0.9805 0.6729 0.8740  -3.67
Fe       0.4802 0.9227 0.8739  -3.66
Fe       0.4841 0.9136 0.3812  +3.67
Fe       0.9841 0.1631 0.3810  -3.67
Ni       0.9803 0.9079 0.7195  +1.63
Ni       0.4805 0.6580 0.7198  +1.63
Ni       0.4843 0.1478 0.2266  -1.63
Ni       0.9842 0.8979 0.2269  -1.63

Starting structure, polymorph S191, as r²SCAN+rVV10 relaxed it
atoms  volume (Å³ an atom)
36     32.388

Our DFT code, linear response in r²SCAN+U, polymorph S191, in a first state, with U in = Fe 4.0 eV, Ni 4.0 eV, cell repeated 2×1×1
Crystal: 72 atoms, lattice volume = 2331.938 Å³
Fe (atom 0 and its equivalents): n₀ = 6.2796, χ₀ = -0.1050 eV⁻¹, χ = -0.0779 eV⁻¹, U = 3.318 eV
Fe (atom 1 and its equivalents): n₀ = 6.2772, χ₀ = -0.1033 eV⁻¹, χ = -0.0767 eV⁻¹, U = 3.354 eV
Fe (atom 2 and its equivalents): n₀ = 6.2732, χ₀ = -0.1034 eV⁻¹, χ = -0.0770 eV⁻¹, U = 3.316 eV
Fe (atom 3 and its equivalents): n₀ = 6.2769, χ₀ = -0.1038 eV⁻¹, χ = -0.0772 eV⁻¹, U = 3.321 eV
Ni (atom 4 and its equivalents): n₀ = 8.4013, χ₀ = -0.1802 eV⁻¹, χ = -0.1059 eV⁻¹, U = 3.896 eV
Ni (atom 5 and its equivalents): n₀ = 8.4012, χ₀ = -0.1796 eV⁻¹, χ = -0.1057 eV⁻¹, U = 3.896 eV
Ni (atom 6 and its equivalents): n₀ = 8.4065, χ₀ = -0.1817 eV⁻¹, χ = -0.1062 eV⁻¹, U = 3.912 eV
Ni (atom 7 and its equivalents): n₀ = 8.4012, χ₀ = -0.1803 eV⁻¹, χ = -0.1059 eV⁻¹, U = 3.896 eV

Our DFT code, linear response in r²SCAN+U, polymorph S191, in the lowest state of the search below, with U in = Fe 3.33 eV, Ni 3.9 eV, cell repeated 2×1×1
Crystal: 72 atoms, lattice volume = 2331.938 Å³
Fe (atom 0 and its equivalents): n₀ = 6.3018, χ₀ = -0.1170 eV⁻¹, χ = -0.0837 eV⁻¹, U = 3.394 eV
Fe (atom 1 and its equivalents): n₀ = 6.3011, χ₀ = -0.1164 eV⁻¹, χ = -0.0833 eV⁻¹, U = 3.408 eV
Fe (atom 2 and its equivalents): n₀ = 6.3011, χ₀ = -0.1171 eV⁻¹, χ = -0.0839 eV⁻¹, U = 3.384 eV
Fe (atom 3 and its equivalents): n₀ = 6.3014, χ₀ = -0.1170 eV⁻¹, χ = -0.0837 eV⁻¹, U = 3.394 eV
Ni (atom 4 and its equivalents): n₀ = 8.4063, χ₀ = -0.1829 eV⁻¹, χ = -0.1067 eV⁻¹, U = 3.902 eV
Ni (atom 5 and its equivalents): n₀ = 8.4061, χ₀ = -0.1824 eV⁻¹, χ = -0.1066 eV⁻¹, U = 3.900 eV
Ni (atom 6 and its equivalents): n₀ = 8.4105, χ₀ = -0.1837 eV⁻¹, χ = -0.1069 eV⁻¹, U = 3.912 eV
Ni (atom 7 and its equivalents): n₀ = 8.4061, χ₀ = -0.1829 eV⁻¹, χ = -0.1067 eV⁻¹, U = 3.902 eV



Occupation-matrix control in r²SCAN+U, polymorph S191, Fe with 6 electrons: 9 of 9 starts converged (the shell has 5 high-spin fillings), and the lowest 9 are listed
start                         above lowest (eV an ion)  gap (eV)  moments (μB)
↑ z2 xz yz x2-y2 xy, ↓ xz     0.0000                    1.88      Fe |m| 3.66 to 3.66 Ni |m| 1.59 to 1.60 I |m| 0.00 to 0.14
↑ z2 xz yz x2-y2 xy, ↓ yz     0.0004                    1.88      Fe |m| 3.66 to 3.66 Ni |m| 1.59 to 1.60 I |m| 0.00 to 0.14
↑ z2 xz yz x2-y2 xy, ↓ xy     0.0117                    1.83      Fe |m| 3.66 to 3.66 Ni |m| 1.59 to 1.60 I |m| 0.00 to 0.14
↑ z2 xz yz x2-y2 xy, ↓ z2     0.5938                    1.43      Fe |m| 3.69 to 3.69 Ni |m| 1.58 to 1.60 I |m| 0.00 to 0.14
↑ z2 xz yz x2-y2 xy, ↓ x2-y2  0.6275                    1.12      Fe |m| 3.71 to 3.72 Ni |m| 1.59 to 1.60 I |m| 0.00 to 0.14
↑ z2 xz yz xy, ↓ xz xy        1.4303                    0.32      Fe |m| 2.25 to 2.26 Ni |m| 1.58 to 1.60 I |m| 0.00 to 0.13
↑ z2 xz yz xy, ↓ yz xy        1.4306                    0.32      Fe |m| 2.25 to 2.26 Ni |m| 1.58 to 1.60 I |m| 0.00 to 0.13
↑ xz yz xy, ↓ xz yz xy        2.1032                    1.93      Fe |m| 0.01 to 0.01 Ni |m| 1.59 to 1.60 I |m| 0.00 to 0.14
↑ z2 xz xy, ↓ z2 xz xy        3.4594                    1.12      Fe |m| 0.00 to 0.01 Ni |m| 1.58 to 1.59 I |m| 0.00 to 0.14

Occupation-matrix control in r²SCAN+U, polymorph S191, Ni with 8 electrons: 12 of 12 starts converged (the shell has 10 high-spin fillings), and the lowest 10 are listed
start                               above lowest (eV an ion)  gap (eV)  moments (μB)
↑ z2 xz yz x2-y2 xy, ↓ z2 yz xy     0.0000                    1.88      Fe |m| 3.66 to 3.66 Ni |m| 1.59 to 1.60 I |m| 0.00 to 0.14
↑ z2 xz yz x2-y2 xy, ↓ yz x2-y2 xy  0.0000                    1.88      Fe |m| 3.66 to 3.66 Ni |m| 1.59 to 1.60 I |m| 0.00 to 0.14
↑ z2 xz yz x2-y2 xy, ↓ z2 xz x2-y2  0.0000                    1.88      Fe |m| 3.66 to 3.66 Ni |m| 1.59 to 1.60 I |m| 0.00 to 0.14
↑ z2 xz yz x2-y2 xy, ↓ z2 yz x2-y2  0.0000                    1.88      Fe |m| 3.66 to 3.66 Ni |m| 1.59 to 1.60 I |m| 0.00 to 0.14
↑ z2 xz yz x2-y2 xy, ↓ z2 x2-y2 xy  0.0000                    1.88      Fe |m| 3.66 to 3.66 Ni |m| 1.59 to 1.60 I |m| 0.00 to 0.14
↑ z2 xz yz x2-y2 xy, ↓ xz x2-y2 xy  0.0002                    1.88      Fe |m| 3.66 to 3.66 Ni |m| 1.59 to 1.60 I |m| 0.00 to 0.14
↑ z2 xz yz x2-y2 xy, ↓ xz yz xy     0.0088                    1.87      Fe |m| 3.66 to 3.67 Ni |m| 1.59 to 1.60 I |m| 0.00 to 0.14
↑ z2 xz yz x2-y2 xy, ↓ z2 xz yz     0.0088                    1.87      Fe |m| 3.66 to 3.67 Ni |m| 1.59 to 1.60 I |m| 0.00 to 0.14
↑ z2 xz yz xy, ↓ z2 xz yz xy        0.3602                    1.09      Fe |m| 3.66 to 3.67 Ni |m| 0.05 to 1.60 I |m| 0.00 to 0.14
↑ xz yz x2-y2 xy, ↓ xz yz x2-y2 xy  0.3626                    1.10      Fe |m| 3.66 to 3.67 Ni |m| 0.05 to 1.60 I |m| 0.00 to 0.13

U-ramping in r²SCAN+U, polymorph S191
share of U  E (eV)         gap (eV)
0           -235314.95484  0.624
0.1         -235314.29943  0.896
0.2         -235313.66719  1.173
0.4         -235312.46155  1.524
0.6         -235311.32658  1.63
0.8         -235310.25878  1.742
1           -235309.25705  1.868

The routes to the ground state at that U, polymorph S191. Each is named for its start, which the run is free to leave. The fillings tried have the nominal charge's count of electrons, or one within an electron of it. Where none of them beat the state that the search began with, an element's lowest filling is that state's
route                          E (eV)         gap (eV)  moments (μB)
lowest of all                  -235309.26212  1.875     Fe +3.66,+3.66,+3.66,+3.66 Ni +1.59,+1.60,+1.59,+1.59 I |m| 0.00 to 0.14
each element's lowest filling  -235309.2586   1.879     Fe +3.66,+3.66,+3.66,+3.66 Ni +1.59,+1.60,+1.59,+1.59 I |m| 0.00 to 0.14
Our code's search              -235309.2151   1.848     Fe +3.66,+3.67,+3.67,+3.67 Ni -1.59,-1.59,-1.58,-1.59 I |m| 0.00 to 0.13
U-ramping                      -235309.25705  1.868     Fe +3.66,+3.67,+3.67,+3.67 Ni +1.59,+1.60,+1.59,+1.59 I |m| 0.00 to 0.14

Unlike fillings after relaxation of the cell and atoms in r²SCAN+U+D4, polymorph S191. The spin orders are calculated on filling 1
state      atoms  volume (Å³ an atom)  space group  E (eV)         gap (eV)  moments (μB)
filling 1  36     33.579               P1           -235314.39834  1.872     Fe +3.68,+3.69,+3.68,+3.68 Ni +1.62,+1.62,+1.62,+1.62 I |m| 0.00 to 0.13
filling 2  36     33.575               P1           -235314.39549  1.87      Fe +3.68,+3.68,+3.68,+3.68 Ni +1.62,+1.62,+1.62,+1.62 I |m| 0.00 to 0.13

The primitive cell to which the supercells and wavevectors below refer, and its spins, polymorph S191
a =   0.0046   4.0776  -0.0121  (Å; length 4.078)
b =  -2.2765  -0.0444  14.0623  (Å; length 14.245)
c =  21.0813  -2.0151  -0.0038  (Å; length 21.177)
element  fractional position   moment (μB)
Fe       0.4191 0.1200 0.8355  +3.68
Fe       0.9146 0.8676 0.8352  +3.69
Fe       0.7563 0.6252 0.5103  +3.68
Fe       0.4122 0.6166 0.8367  +3.68
Ni       0.2613 0.3719 0.5101  +1.62
Ni       0.9155 0.3677 0.8359  +1.62
Ni       0.7569 0.1253 0.5106  +1.62
Ni       0.2519 0.8783 0.5113  +1.62

Collinear spin orders in r²SCAN+U, polymorph S191: the lowest 14 of 35, each against parallel spins in its own supercell (rows of the matrix on the primitive cell)
supercell    spins             above parallel (meV a primitive cell)  gap (eV)
100/010/001  uddududd          -10.816                                1.86
100/020/001  ddudududuudududu  -10.455                                1.89
100/020/001  duddudududuududu  -10.085                                1.89
100/010/001  uudududd          -6.441                                 1.86
100/010/001  udduuuuu          -5.822                                 1.85
100/010/001  uudddudd          -4.301                                 1.86
100/010/001  uduududu          -3.404                                 1.91
100/010/001  ududdudd          -3.256                                 1.86
100/010/001  uddduuud          -1.680                                 1.90
100/020/001  uuuuuududdddddud  -0.792                                 1.88
100/010/001  uudduuuu          1.958                                  1.85
100/010/001  uuuduudd          4.011                                  1.89
100/010/001  uudduddd          5.225                                  1.90
100/010/001  uuuudddd          5.280                                  1.85

The order that is called the lowest from here on, polymorph S191
uddududd in 100/010/001
By total energy a primitive cell, a run in another supercell lies below it, because the two supercells' parallel starts differ by more than its lead over that run. That can come from their k-meshes, or from a parallel start trapped in a higher state, which would flatter its supercell's orders, so this order may not be the lowest.

Heisenberg fit, E = −Σ J s·s′ over pairs of unit spins within 13.5 Å, polymorph S191: 35 orders, rms energy 18.205 meV, rms miss of an order that is left out 3.614 meV
pair   distance (Å)  pairs a cell  J (meV)         error (meV)
Fe–Fe  4.08–4.13     8             0.102           0.195
Fe–Fe  7.07–7.20     9             -0.102          0.182
Fe–Fe  8.12–8.26     10            -0.179          0.111
Fe–Fe  9.21–9.24     4             not determined
Fe–Fe  10.74–10.91   18            not determined
Fe–Fe  12.23–12.36   12            not determined
Fe–Ni  4.05–4.17     8             1.359           0.159
Fe–Ni  7.03–7.20     18            -0.102          0.135
Fe–Ni  8.18–8.32     16            -0.395          0.071
Fe–Ni  9.17–9.27     16            -0.001          0.064
Fe–Ni  10.75–10.94   35            -0.052          0.060
Fe–Ni  10.95–10.96   1             not determined
Fe–Ni  11.58–11.71   12            0.142           0.058
Fe–Ni  12.25–12.43   24            -0.010          0.054
Ni–Ni  4.06–4.08     8             3.068           0.190
Ni–Ni  7.03–7.21     9             0.017           0.176
Ni–Ni  8.13–8.33     10            -0.355          0.108
Ni–Ni  9.18–9.22     4             not determined
Ni–Ni  10.77–10.96   18            not determined
Ni–Ni  12.23–12.41   12            not determined

Our DFT code, HSE06, polymorph S191, the lowest order, run in supercell 100/020/001
Crystal: 72 atoms, lattice volume = 2417.668 Å³
Magnetization: -8.0000 μB (588.0000 up, 596.0000 down)
Absolute magnetization: 48.7507 μB (∫|ρ↑−ρ↓|, with the PAW one-centre terms)
E sigma→0 (E₀):  -469971.572252 eV

Our DFT code, HSE06, polymorph S191, a rival (ddudududuudududu in 100/020/001), run in supercell 100/020/001
Crystal: 72 atoms, lattice volume = 2417.668 Å³
Magnetization: 0.0000 μB (592.0000 up, 592.0000 down)
Absolute magnetization: 48.7029 μB (∫|ρ↑−ρ↓|, with the PAW one-centre terms)
E sigma→0 (E₀):  -469971.570336 eV




The lowest order after its own relaxation in r²SCAN+U+D4, polymorph S191
state         atoms  volume (Å³ an atom)  space group  E (eV)         gap (eV)  moments (μB)
lowest order  36     33.58                P1           -235314.40962  1.883     Fe +3.68,-3.68,-3.68,+3.68 Ni -1.62,+1.62,-1.62,-1.62 I |m| 0.00 to 0.13



Our DFT code, the lowest of the runs with spin–orbit coupling, polymorph S191. Fully relativistic potentials give this energy a zero of its own.
  R²SCAN+U gives a shell that isn't half full too little orbital moment, in an f shell by several times, so its orbital and total
  moments here are unreliable
Magnetization: |M| = 3.9779 μB,  M = (-0.0011, -3.9779, -0.0001) μB
E sigma→0 (E₀):  -235001.216413 eV
--- Hubbard shell moments (per corrected site; Tr N in electrons; μ in μ_B) ---
  shell 0 (Fe): Tr N=6.2960  μ_S=(-0.0001, +3.6873, -0.0002)  μ_L=(-0.0040, +0.0637, -0.0119)  μ=(-0.0042, +3.7509, -0.0121)
  shell 1 (Fe): Tr N=6.2936  μ_S=(-0.0001, -3.6897, -0.0002)  μ_L=(-0.0050, -0.0642, -0.0125)  μ=(-0.0051, -3.7538, -0.0127)
  shell 2 (Fe): Tr N=6.2924  μ_S=(-0.0002, -3.6916, +0.0003)  μ_L=(-0.0057, -0.0616, +0.0072)  μ=(-0.0059, -3.7532, +0.0075)
  shell 3 (Fe): Tr N=6.2960  μ_S=(-0.0001, +3.6873, -0.0002)  μ_L=(-0.0040, +0.0638, -0.0119)  μ=(-0.0041, +3.7511, -0.0121)
  shell 4 (Ni): Tr N=8.3957  μ_S=(+0.0000, -1.5870, -0.0000)  μ_L=(+0.0007, -0.0731, -0.0002)  μ=(+0.0007, -1.6601, -0.0003)
  (the other shells' lines are left out)

Our DFT code, high-frequency dielectric tensor by linear response in HSE06, polymorph S191, and the hybrid's share of exact exchange
  3.937    0.004   -0.073
  0.004    4.770    0.027
 -0.073    0.027    4.840
3 / trace = 3 / 13.546 = 0.221
Our DFT code warned that the k-mesh looks too coarse for this response.

On the structure relaxed in r2SCAN+EpsX+D4, polymorph S191 (36 atoms, P1, 33.091 Å³ an atom). The gaps are between the points of a coarse k-mesh, and so are upper limits
method and order                E (eV)         gap (eV)  net moment (μB)  moments (μB)
r2SCAN+EpsX+D4, lowest order    -235309.14846  3.534     -4.0             Fe +3.68,-3.68,-3.68,+3.68 Ni -1.63,+1.63,-1.62,-1.63 I |m| 0.00 to 0.14
r2SCAN+EpsX+D4, parallel spins  -235309.13826  3.516     24.0             Fe +3.68,+3.68,+3.68,+3.68 Ni +1.63,+1.63,+1.62,+1.63 I |m| 0.00 to 0.14
HSE06+D4, lowest order          -234997.38285  2.504     -4.0             Fe +3.64,-3.64,-3.65,+3.64 Ni -1.56,+1.56,-1.56,-1.56 I |m| 0.00 to 0.15

The lowest order's own cell after that relaxation, and its moments over 0.3 μB, polymorph S191
a =   0.0048   4.0950  -0.0121  (Å; length 4.095)
b =  -2.2439  -0.0449  13.9196  (Å; length 14.099)
c =  20.8958  -2.0223   0.0150  (Å; length 20.993)
element  fractional position   moment (μB)
Fe       0.4182 0.1209 0.8354  +3.68
Fe       0.9139 0.8684 0.8349  -3.68
Fe       0.7562 0.6253 0.5108  -3.68
Fe       0.4109 0.6173 0.8363  +3.68
Ni       0.2615 0.3723 0.5107  -1.63
Ni       0.9149 0.3685 0.8355  +1.63
Ni       0.7570 0.1255 0.5111  -1.62
Ni       0.2517 0.8782 0.5117  -1.63

Starting structure, polymorph S194, as r²SCAN+rVV10 relaxed it
atoms  volume (Å³ an atom)
18     32.502

Our DFT code, linear response in r²SCAN+U, polymorph S194, in a first state, with U in = Fe 4.0 eV, Ni 4.0 eV, cell repeated 2×1×1
Crystal: 36 atoms, lattice volume = 1170.074 Å³
Fe (atom 0 and its equivalents): n₀ = 6.2817, χ₀ = -0.1048 eV⁻¹, χ = -0.0771 eV⁻¹, U = 3.424 eV
Fe (atom 1 and its equivalents): n₀ = 6.2797, χ₀ = -0.1044 eV⁻¹, χ = -0.0769 eV⁻¹, U = 3.418 eV
Ni (atom 2 and its equivalents): n₀ = 8.4001, χ₀ = -0.1809 eV⁻¹, χ = -0.1049 eV⁻¹, U = 4.006 eV
Ni (atom 3 and its equivalents): n₀ = 8.4031, χ₀ = -0.1821 eV⁻¹, χ = -0.1052 eV⁻¹, U = 4.015 eV

Our DFT code, linear response in r²SCAN+U, polymorph S194, in the lowest state of the search below, with U in = Fe 3.42 eV, Ni 4.01 eV, cell repeated 2×1×1
Crystal: 36 atoms, lattice volume = 1170.074 Å³
Fe (atom 0 and its equivalents): n₀ = 6.3013, χ₀ = -0.1149 eV⁻¹, χ = -0.0820 eV⁻¹, U = 3.488 eV
Fe (atom 1 and its equivalents): n₀ = 6.2992, χ₀ = -0.1145 eV⁻¹, χ = -0.0819 eV⁻¹, U = 3.483 eV
Ni (atom 2 and its equivalents): n₀ = 8.3997, χ₀ = -0.1807 eV⁻¹, χ = -0.1048 eV⁻¹, U = 4.005 eV
Ni (atom 3 and its equivalents): n₀ = 8.4027, χ₀ = -0.1818 eV⁻¹, χ = -0.1051 eV⁻¹, U = 4.014 eV

U by element, polymorph S194. The U used comes from the state before the last search, as the mean over that element's sites, and the last column is how far it moves when recalculated in that search's lowest state
element  U used (eV)  from             change (eV)
Fe       3.42         linear response  0.07
Ni       4.01         linear response  0.0

Occupation-matrix control in r²SCAN+U, polymorph S194, Fe with 6 electrons: 9 of 9 starts converged (the shell has 5 high-spin fillings), and the lowest 9 are listed
start                         above lowest (eV an ion)  gap (eV)  moments (μB)
↑ z2 xz yz x2-y2 xy, ↓ xy     0.0000                    1.92      Fe +3.66,+3.67 Ni +1.60,+1.60 I |m| 0.00 to 0.13
↑ z2 xz yz x2-y2 xy, ↓ yz     0.0000                    1.92      Fe +3.67,+3.67 Ni +1.60,+1.60 I |m| 0.00 to 0.13
↑ z2 xz yz x2-y2 xy, ↓ xz     0.0001                    1.92      Fe +3.66,+3.67 Ni +1.60,+1.60 I |m| 0.00 to 0.13
↑ z2 xz yz x2-y2 xy, ↓ z2     0.5978                    1.50      Fe +3.70,+3.70 Ni +1.60,+1.60 I |m| 0.00 to 0.13
↑ z2 xz yz x2-y2 xy, ↓ x2-y2  0.5995                    1.43      Fe +3.71,+3.71 Ni +1.60,+1.60 I |m| 0.00 to 0.13
↑ z2 xz yz xy, ↓ xz xy        1.4351                    0.39      Fe +2.27,+2.28 Ni +1.60,+1.60 I |m| 0.00 to 0.13
↑ z2 xz yz xy, ↓ yz xy        1.4788                    0.29      Fe +2.23,+2.23 Ni +1.60,+1.60 I |m| 0.00 to 0.13
↑ xz yz xy, ↓ xz yz xy        2.1307                    1.93      Fe +0.00,+0.00 Ni +1.60,+1.60 I |m| 0.00 to 0.13
↑ z2 yz xy, ↓ z2 yz xy        3.5194                    0.91      Fe +0.00,+0.00 Ni +1.60,+1.60 I |m| 0.00 to 0.13

Occupation-matrix control in r²SCAN+U, polymorph S194, Ni with 8 electrons: 12 of 12 starts converged (the shell has 10 high-spin fillings), and the lowest 10 are listed
start                               above lowest (eV an ion)  gap (eV)  moments (μB)
↑ xz yz x2-y2 xy, ↓ xz yz x2-y2 xy  0.0000                    1.93      Fe +3.66,+3.67 Ni -1.60,-1.60 I |m| 0.00 to 0.13
↑ z2 xz yz x2-y2 xy, ↓ xz yz xy     0.0028                    1.92      Fe +3.66,+3.67 Ni +1.60,+1.60 I |m| 0.00 to 0.13
↑ z2 xz yz x2-y2 xy, ↓ z2 xz yz     0.0028                    1.92      Fe +3.66,+3.67 Ni +1.60,+1.60 I |m| 0.00 to 0.13
↑ z2 xz yz x2-y2 xy, ↓ z2 xz x2-y2  0.0028                    1.92      Fe +3.66,+3.67 Ni +1.60,+1.60 I |m| 0.00 to 0.13
↑ z2 xz yz x2-y2 xy, ↓ z2 yz x2-y2  0.0028                    1.92      Fe +3.66,+3.67 Ni +1.60,+1.60 I |m| 0.00 to 0.13
↑ z2 xz yz x2-y2 xy, ↓ z2 x2-y2 xy  0.0028                    1.92      Fe +3.66,+3.67 Ni +1.60,+1.60 I |m| 0.00 to 0.13
↑ z2 xz yz xy, ↓ z2 xz yz xy        0.0028                    1.92      Fe +3.66,+3.67 Ni +1.60,+1.60 I |m| 0.00 to 0.13
↑ z2 xz yz x2-y2 xy, ↓ xz x2-y2 xy  0.6695                    1.35      Fe +3.66,+3.67 Ni +1.69,+1.69
↑ z2 xz yz x2-y2 xy, ↓ z2 xz xy     0.6695                    1.35      Fe +3.66,+3.67 Ni +1.69,+1.69
↑ z2 xz yz x2-y2 xy, ↓ yz x2-y2 xy  0.6708                    1.35      Fe +3.66,+3.67 Ni +1.69,+1.69

U-ramping in r²SCAN+U, polymorph S194
share of U  E (eV)         gap (eV)
0           -117657.50592  0.642
0.1         -117657.16782  0.945
0.2         -117656.8429   1.228
0.4         -117656.22447  1.542
0.6         -117655.64374  1.665
0.8         -117655.09921  1.785
1           -117654.58957  1.921

The routes to the ground state at that U, polymorph S194. Each is named for its start, which the run is free to leave. The fillings tried have the nominal charge's count of electrons, or one within an electron of it. Where none of them beat the state that the search began with, an element's lowest filling is that state's
route                          E (eV)         gap (eV)  moments (μB)
lowest of all                  -117654.60152  1.933     Fe +3.66,+3.67 Ni -1.60,-1.60 I |m| 0.00 to 0.13
each element's lowest filling  -117654.59585  1.917     Fe +3.66,+3.67 Ni +1.60,+1.60 I |m| 0.00 to 0.13
Our code's search              -117654.60152  1.933     Fe +3.66,+3.67 Ni -1.60,-1.60 I |m| 0.00 to 0.13
U-ramping                      -117654.58957  1.921     Fe +3.67,+3.67 Ni +1.60,+1.60 I |m| 0.00 to 0.13

The state that goes on, after relaxation of the cell and atoms in r²SCAN+U+D4, polymorph S194
state      atoms  volume (Å³ an atom)  space group  E (eV)         gap (eV)  moments (μB)
filling 1  18     33.613               Pm           -117657.11865  1.859     Fe +3.69,+3.69 Ni +1.63,+1.62 I |m| 0.00 to 0.13

The primitive cell to which the supercells and wavevectors below refer, and its spins, polymorph S194
a =   4.1036   0.0009   0.0020  (Å; length 4.104)
b =  -0.0002   7.0692   0.0235  (Å; length 7.069)
c =   0.0044  -0.2547  20.8559  (Å; length 20.858)
element  fractional position   moment (μB)
Fe       0.4876 0.6532 0.1548  +3.69
Fe       0.9880 0.1535 0.1547  +3.69
Ni       0.9891 0.1367 0.8302  +1.63
Ni       0.4889 0.6369 0.8304  +1.62

Collinear spin orders in r²SCAN+U, polymorph S194: the lowest 14 of 50, each against parallel spins in its own supercell (rows of the matrix on the primitive cell)
supercell    spins         above parallel (meV a primitive cell)  gap (eV)
100/010/001  uudd          -4.070                                 1.89
100/011/003  uuuddudddduu  -0.690                                 1.92
100/011/003  uuuuduuddddd  -0.430                                 1.92
101/011/003  uuuudduudduu  -0.081                                 1.89
100/011/003  uuuuddududdd  0.112                                  1.92
101/010/003  uudddudduddd  0.332                                  1.86
100/011/002  uuuddddu      0.434                                  1.94
100/011/002  uduududd      0.534                                  1.94
101/010/002  uuuudduu      0.536                                  1.86
100/011/002  uudddduu      0.941                                  1.94
100/011/002  udduduud      1.405                                  1.94
100/011/002  udddduuu      1.928                                  1.94
100/011/003  uuuuududdudd  2.004                                  1.92
100/011/002  uuuuuudd      2.795                                  1.93

The order that is called the lowest from here on, polymorph S194
uudd in 100/010/001
By total energy a primitive cell, a run in another supercell lies below it, because the two supercells' parallel starts differ by more than its lead over that run. That can come from their k-meshes, or from a parallel start trapped in a higher state, which would flatter its supercell's orders, so this order may not be the lowest.

Heisenberg fit, E = −Σ J s·s′ over pairs of unit spins within 13.5 Å, polymorph S194: 50 orders, rms energy 16.261 meV, rms miss of an order that is left out 0.267 meV
pair   distance (Å)  pairs a cell  J (meV)  error (meV)
Fe–Fe  4.08–4.10     6             1.209    0.033
Fe–Fe  7.07–7.10     6             0.006    0.011
Fe–Fe  8.17–8.21     6             -0.492   0.009
Fe–Fe  10.80–10.83   8             -0.015   0.009
Fe–Fe  10.85–10.85   4             -0.501   0.036
Fe–Fe  12.26–12.26   4             -0.041   0.010
Fe–Fe  12.31–12.31   2             -0.245   0.032
Fe–Ni  6.77–6.77     2             0.005    0.024
Fe–Ni  7.88–7.92     8             -0.047   0.010
Fe–Ni  7.93–7.93     4             -0.110   0.017
Fe–Ni  9.75–9.79     6             -0.101   0.012
Fe–Ni  9.83–9.83     6             -0.141   0.012
Fe–Ni  10.57–10.58   4             -0.004   0.013
Fe–Ni  10.64–10.65   8             0.004    0.011
Fe–Ni  12.70–12.74   8             -0.055   0.011
Fe–Ni  12.77–12.81   16            0.044    0.010
Ni–Ni  4.09–4.10     6             3.113    0.026
Ni–Ni  7.07–7.10     6             0.062    0.011
Ni–Ni  8.17–8.21     6             -0.970   0.009
Ni–Ni  10.80–10.85   9             -0.012   0.009
Ni–Ni  10.85–10.85   3             -0.074   0.033
Ni–Ni  12.26–12.26   4             -0.040   0.010
Ni–Ni  12.31–12.31   2             -0.159   0.029

